# A search for the whole electrode reaction for F2-1: KEr3Te3Br18Cl4

Its self-consistent runs, the preliminary ones and those for corrections included. Energies and band edges depend on the cutoff and k-points, and different programs and functionals share no zero
| Program | Functional | Cutoff (eV) | Cell | Å³/atom | k-points | Energy (eV) | Pressure (GPa) | Largest force (eV/Å) |
| --- | --- | --- | --- | --- | --- | --- | --- | --- |
| VASP | r2scan+rvv10 (spin, 4f in the core) | 500 | Er2Br6 | 36.681 | 10 | −162.63798 |  | 0.2504 |
| VASP | r2scan+rvv10 (4f in the core) | 600 | Er2Br6 | 33.720 | 7 | −162.73035 | −0.065 | 0.0127 |
| VASP | r2scan+rvv10 (4f in the core) | 600 | Er2Br6 | 33.720 | 27 | −162.73119 | −0.051 | 0.0097 |
| VASP | r2scan+rvv10 (spin) | 500 | Te8Br32 | 38.588 | 3 | −635.62979 |  | 0.2356 |
| VASP | r2scan+rvv10 | 600 | Te8Br32 | 34.014 | 2 | −636.21921 | 0.035 | 0.0080 |
| VASP | r2scan+rvv10 | 600 | Te8Br32 | 34.014 | 8 | −636.24341 | 0.040 | 0.0111 |
| VASP | r2scan+rvv10 (spin) | 500 | K4Te2Br12 | 34.653 | 5 | −260.71910 |  | 0.0195 |
| VASP | r2scan+rvv10 | 600 | K4Te2Br12 | 33.232 | 4 | −260.75642 | 0.010 | 0.0034 |
| VASP | r2scan+rvv10 | 600 | K4Te2Br12 | 33.232 | 14 | −260.78204 | −0.003 | 0.0205 |
| VASP | r2scan+rvv10 (spin, 4f in the core) | 500 | K4Er8Cl28 | 27.837 | 3 | −567.49404 |  | 0.2102 |
| VASP | r2scan+rvv10 (4f in the core) | 600 | K4Er8Cl28 | 26.105 | 3 | −567.82445 | 0.020 | 0.0193 |
| VASP | r2scan+rvv10 (4f in the core) | 600 | K4Er8Cl28 | 26.105 | 11 | −567.82584 | 0.078 | 0.0174 |
| VASP | r2scan+rvv10 (spin) | 500 | Li1Br1 | 20.878 | 10 | −20.60768 |  | 0.0000 |
| VASP | r2scan+rvv10 | 600 | Li1Br1 | 20.242 | 8 | −20.60864 | 0.021 | 0.0000 |
| VASP | r2scan+rvv10 | 600 | Li1Br1 | 20.242 | 29 | −20.61835 | −0.082 | 0.0000 |
| VASP | r2scan+rvv10 (spin) | 500 | Li1Cl1 | 16.998 | 10 | −14.03082 |  | 0.0000 |
| VASP | r2scan+rvv10 | 600 | Li1Cl1 | 16.451 | 10 | −14.03993 | −0.006 | 0.0000 |
| VASP | r2scan+rvv10 | 600 | Li1Cl1 | 16.451 | 35 | −14.04104 | 0.012 | 0.0000 |
| VASP | r2scan+rvv10 (spin) | 500 | Li2Te1 | 23.031 | 8 | −36.88849 |  | 0.0000 |
| VASP | r2scan+rvv10 | 600 | Li2Te1 | 22.937 | 8 | −36.89956 | 0.004 | 0.0000 |
| VASP | r2scan+rvv10 | 600 | Li2Te1 | 22.937 | 20 | −36.91311 | −0.192 | 0.0000 |
| VASP | r2scan+rvv10 (spin) | 500 | K8Li4Br12 | 31.038 | 5 | −283.89147 |  | 0.0260 |
| VASP | r2scan+rvv10 | 600 | K8Li4Br12 | 29.891 | 4 | −283.98665 | −0.004 | 0.0179 |
| VASP | r2scan+rvv10 | 600 | K8Li4Br12 | 29.891 | 14 | −283.98918 | −0.007 | 0.0120 |
| VASP | r2scan+rvv10 (spin, 4f in the core) | 500 | Er2 | 31.265 | 15 | −67.34794 |  | 0.0000 |
| VASP | r2scan+rvv10 (spin, 4f in the core) | 600 | Er2 | 30.811 | 40 | −67.36826 | −0.085 | 0.0000 |
| VASP | r2scan+rvv10 (4f in the core) | 500 | Er2 | 30.811 | 64 | −67.31097 |  | 0.0000 |
| VASP | r2scan+rvv10 (spin, 4f in the core) | 500 | Er2 | 30.811 | 64 | −67.36670 |  | 0.0000 |
| VASP | r2scan+rvv10 (spin, 4f in the core) | 500 | Er2 | 30.811 | 64 | −67.31958 |  | 0.0000 |
| VASP | r2scan+rvv10 (spin, 4f in the core) | 500 | Er4 | 30.811 | 80 | −134.62524 |  | 0.0006 |
| VASP | r2scan+rvv10 (spin, 4f in the core) | 500 | Er2 | 30.811 | 64 | −67.36927 |  | 0.0000 |
| VASP | r2scan+rvv10 (spin, 4f in the core) | 500 | Er4 | 30.811 | 58 | −134.71441 |  | 0.0473 |
| VASP | r2scan+rvv10 (spin, 4f in the core) | 500 | Er2 | 30.811 | 80 | −67.36655 |  | 0.0000 |
| VASP | r2scan+rvv10 (spin, 4f in the core) | 500 | Er4 | 30.811 | 80 | −134.62550 |  | 0.0006 |
| VASP | r2scan+rvv10 (spin, 4f in the core) | 600 | Er2 | 30.811 | 162 | −67.36875 | −0.065 | 0.0000 |
